# A search for the first reaction for F1-1: LiErAlPbBr9

Its self-consistent runs, the preliminary ones and those for corrections included. Energies and band edges depend on the cutoff and k-points, and different programs and functionals share no zero
| Program | Functional | Cutoff (eV) | Cell | Å³/atom | k-points | Energy (eV) | Pressure (GPa) | Largest force (eV/Å) |
| --- | --- | --- | --- | --- | --- | --- | --- | --- |
| VASP | r2scan+rvv10 (spin, 4f in the core) | 500 | Er2Br6 | 36.681 | 10 | −162.63798 |  | 0.2504 |
| VASP | r2scan+rvv10 (4f in the core) | 600 | Er2Br6 | 33.719 | 7 | −162.73035 | −0.065 | 0.0127 |
| VASP | r2scan+rvv10 (4f in the core) | 600 | Er2Br6 | 33.719 | 27 | −162.73119 | −0.050 | 0.0094 |
| VASP | r2scan+rvv10 (spin) | 500 | Pb4Br8 | 31.817 | 8 | −339.42451 |  | 0.0451 |
| VASP | r2scan+rvv10 | 600 | Pb4Br8 | 30.312 | 6 | −339.47095 | 0.033 | 0.0108 |
| VASP | r2scan+rvv10 | 600 | Pb4Br8 | 30.312 | 18 | −339.50761 | −0.004 | 0.0193 |
| VASP | r2scan+rvv10 (spin) | 500 | Li4Al4Br16 | 30.062 | 5 | −286.59195 |  | 0.0345 |
| VASP | r2scan+rvv10 | 600 | Li4Al4Br16 | 28.003 | 4 | −286.73910 | −0.002 | 0.0147 |
| VASP | r2scan+rvv10 | 600 | Li4Al4Br16 | 28.003 | 14 | −286.74333 | 0.012 | 0.0146 |
| VASP | r2scan+rvv10 (spin) | 500 | Si10O16 | 19.037 | 7 | −242.55733 |  | 0.3786 |
| VASP | r2scan+rvv10 | 600 | Si10O16 | 17.488 | 6 | −242.94733 | −0.001 | 0.3413 |
| VASP | r2scan+rvv10 | 600 | Si10O16 | 16.985 | 7 | −242.96832 | 0.008 | 0.0308 |
| VASP | r2scan+rvv10 | 600 | Si10O16 | 16.985 | 26 | −242.96561 | 0.001 | 0.0309 |
| VASP | r2scan+rvv10 (spin) | 500 | Si12O26 | 24.976 | 4 | −353.94019 |  | 2.5350 |
| VASP | r2scan+rvv10 (spin) | 600 | Si12O26 | 21.092 | 4 | −354.52096 | 0.017 | 0.0218 |
| VASP | r2scan+rvv10 (spin) | 600 | Si12O26 | 21.023 | 4 | −354.51929 | 0.015 | 0.0119 |
| VASP | r2scan+rvv10 | 500 | Si12O26 | 21.023 | 4 | −350.93800 |  | 1.7643 |
| VASP | r2scan+rvv10 (spin) | 500 | Si12O26 | 21.023 | 4 | −354.55537 |  | 0.0148 |
| VASP | r2scan+rvv10 (spin) | 500 | Si12O26 | 21.023 | 4 | −354.55027 |  | 0.0262 |
| VASP | r2scan+rvv10 (spin) | 500 | Si12O26 | 21.023 | 4 | −354.55143 |  | 0.0170 |
| VASP | r2scan+rvv10 (spin) | 500 | Si12O26 | 21.023 | 4 | −354.55252 |  | 0.0185 |
| VASP | r2scan+rvv10 (spin) | 600 | Si12O26 | 21.023 | 13 | −354.52002 | 0.004 | 0.0115 |
| VASP | r2scan+rvv10 (spin) | 500 | Si12O26 | 24.976 | 7 | −353.94165 |  | 2.5229 |
| VASP | r2scan+rvv10 (spin) | 500 | Si12O26 | 24.976 | 7 | −353.94156 |  | 2.5224 |
| VASP | r2scan+rvv10 (spin) | 500 | Si12O26 | 24.976 | 7 | −353.94225 |  | 2.5099 |
| VASP | r2scan+rvv10 (spin) | 500 | Si12O26 | 24.976 | 7 | −353.94192 |  | 2.5092 |
| VASP | r2scan+rvv10 (spin) | 600 | Si12O26 | 21.116 | 4 | −354.51631 | −0.031 | 0.0135 |
| VASP | r2scan+rvv10 (spin) | 600 | Si12O26 | 21.023 | 4 | −354.51478 | 0.018 | 0.0070 |
| VASP | r2scan+rvv10 (spin) | 500 | Si3O6 | 12.652 | 13 | −88.07432 |  | 0.0494 |
| VASP | r2scan+rvv10 | 600 | Si3O6 | 12.206 | 7 | −88.09408 | −0.076 | 0.0245 |
| VASP | r2scan+rvv10 | 600 | Si3O6 | 12.206 | 27 | −88.09413 | −0.070 | 0.0245 |
| VASP | r2scan+rvv10 (spin) | 500 | Si3O6 | 12.651 | 13 | −88.07486 |  | 0.0478 |
| VASP | r2scan+rvv10 | 600 | Si3O6 | 12.202 | 7 | −88.09402 | −0.085 | 0.0252 |
| VASP | r2scan+rvv10 | 600 | Si3O6 | 12.202 | 27 | −88.09409 | −0.089 | 0.0248 |
| VASP | r2scan+rvv10 (spin) | 500 | Si6O12 | 12.727 | 9 | −176.09849 |  | 0.1143 |
| VASP | r2scan+rvv10 | 600 | Si6O12 | 12.127 | 9 | −176.16786 | 0.059 | 0.0090 |
| VASP | r2scan+rvv10 | 600 | Si6O12 | 12.127 | 35 | −176.16779 | 0.036 | 0.0101 |
| VASP | r2scan+rvv10 (spin) | 500 | Li1Br1 | 20.878 | 10 | −20.60768 |  | 0.0000 |
| VASP | r2scan+rvv10 | 600 | Li1Br1 | 20.242 | 8 | −20.60864 | 0.021 | 0.0000 |
| VASP | r2scan+rvv10 | 600 | Li1Br1 | 20.242 | 29 | −20.61835 | −0.082 | 0.0000 |
| VASP | r2scan+rvv10 (spin) | 500 | Si8Br32 | 37.247 | 2 | −522.96478 |  | 0.1526 |
| VASP | r2scan+rvv10 | 600 | Si8Br32 | 32.736 | 2 | −523.40841 | 0.023 | 0.0102 |
| VASP | r2scan+rvv10 | 600 | Si8Br32 | 32.736 | 4 | −523.41174 | 0.033 | 0.0108 |
| VASP | r2scan+rvv10 (spin) | 500 | Al4Si4O14 | 10.547 | 9 | −212.47164 |  | 0.0731 |
| VASP | r2scan+rvv10 | 600 | Al4Si4O14 | 10.422 | 6 | −212.49002 | −0.005 | 0.0231 |
| VASP | r2scan+rvv10 | 600 | Al4Si4O14 | 10.422 | 32 | −212.49130 | −0.009 | 0.0229 |
| VASP | r2scan+rvv10 (spin) | 500 | Si4Br16 | 36.588 | 6 | −261.50415 |  | 0.1304 |
| VASP | r2scan+rvv10 | 600 | Si4Br16 | 33.016 | 4 | −261.66186 | −0.015 | 0.0158 |
| VASP | r2scan+rvv10 | 600 | Si4Br16 | 33.016 | 13 | −261.67100 | −0.012 | 0.0138 |
| VASP | r2scan+rvv10 (spin) | 500 | Al8Si4O20 | 9.194 | 10 | −308.06506 |  | 0.1244 |
| VASP | r2scan+rvv10 | 600 | Al8Si4O20 | 9.099 | 7 | −308.09683 | −0.006 | 0.0139 |
| VASP | r2scan+rvv10 | 600 | Al8Si4O20 | 9.099 | 42 | −308.09802 | 0.001 | 0.0139 |
| VASP | r2scan+rvv10 (spin, 4f in the core) | 500 | Li3Er1Br6 | 26.492 | 10 | −143.14232 |  | 0.0973 |
| VASP | r2scan+rvv10 (4f in the core) | 600 | Li3Er1Br6 | 25.416 | 8 | −143.19404 | −0.014 | 0.0103 |
| VASP | r2scan+rvv10 (4f in the core) | 600 | Li3Er1Br6 | 25.416 | 33 | −143.20107 | 0.001 | 0.0124 |
